# Searches of neighbouring compositions: Lu9Nb2Tl

DFT here is VASP in r²SCAN+rVV10. “The potential” is a learned interatomic potential.

Lu12NbTl5, as DFT relaxed it:
P-1; a 8.391, b 10.550, c 12.101, α 65.4, β 86.2, γ 74.0
Lu 2i 0.598 0.077 0.789
Lu 2i 0.739 0.924 0.542
Lu 2i 0.210 0.231 0.672
Lu 2i 0.150 0.783 0.661
Lu 2i 0.164 0.433 0.827
Lu 2i 0.196 0.577 0.492
Lu 2i 0.831 0.283 0.810
Lu 2i 0.494 0.711 0.513
Lu 2i 0.915 0.073 0.126
Lu 2i 0.520 0.228 0.986
Lu 2i 0.477 0.429 0.182
Lu 2i 0.164 0.286 0.146
Nb 2i 0.470 0.399 0.687
Tl 2i 0.226 0.101 0.963
Tl 2i 0.867 0.601 0.640
Tl 2i 0.089 0.909 0.374
Tl 2i 0.562 0.097 0.291
Tl 2i 0.203 0.600 0.977
Lu has 10 to 13 neighbours at 2.98–3.99 Å; Nb has 10 neighbours at 2.98–3.43 Å; Tl has 9 or 10 neighbours at 2.98–3.56 Å.

The relaxation of Lu12NbTl5 on the coarser k-mesh, printed by the script:
step    energy/eV  volume/Å³  force/(eV/Å)  pressure/GPa  cycles
   1  -1482.65589    933.225        0.1732        -0.026      22
   2  -1482.60367    952.011        0.1702        -1.153      23
   3  -1482.70783    934.822        0.0362         0.087      68
   4  -1482.70804    934.822        0.0645        -0.206      69
   5  -1482.62572    916.246        0.0366         1.348      31
   6  -1482.71272    934.253        0.0324        -0.021      19
   7  -1482.71842    935.383        0.0426        -0.137      23
   8  -1482.73284    935.918        0.0705        -0.141      39
   9  -1482.72934    936.325        0.2416        -1.084      63
  10  -1482.63111    937.046         0.214        -0.217      25
  11  -1482.69688    937.365        0.1139        -0.279      20
  12  -1482.71071    936.974        0.0765        -0.216      18
  13  -1482.72903    935.178        0.1238        -0.138      19
  14  -1482.73599    935.027        0.0329        -0.175      17

VASP's OSZICAR for Lu12NbTl5, on the final 4×4×3 k-mesh:
       N       E                     dE             d eps       ncg     rms          rms(c)
DAV:   1    -0.148302662380E+04   -0.14830E+04   -0.14348E+01 28860   0.176E+01    0.298E+01
DAV:   2    -0.148288437080E+04    0.14225E+00   -0.42185E+00 33150   0.193E+01    0.139E+01
DAV:   3    -0.148403979569E+04   -0.11554E+01   -0.55133E+00 30760   0.863E+00    0.519E+00
DAV:   4    -0.148252669977E+04    0.15131E+01   -0.19786E+00 29280   0.132E+01    0.180E+00
DAV:   5    -0.148274936697E+04   -0.22267E+00   -0.12035E+00 31360   0.335E+00    0.169E+00
DAV:   6    -0.148275834941E+04   -0.89824E-02   -0.20397E-01 30710   0.257E+00    0.237E+00
DAV:   7    -0.148276351655E+04   -0.51671E-02   -0.43753E-02 28220   0.300E+00    0.652E-01
DAV:   8    -0.148277990877E+04   -0.16392E-01   -0.83336E-02 34020   0.824E-01    0.285E-01
DAV:   9    -0.148278003258E+04   -0.12381E-03   -0.20257E-02 25410   0.113E+00    0.354E-01
DAV:  10    -0.148278195202E+04   -0.19194E-02   -0.12757E-02 35150   0.496E-01    0.390E-01
DAV:  11    -0.148278323640E+04   -0.12844E-02   -0.84638E-03 29290   0.263E-01    0.718E-02
DAV:  12    -0.148278349435E+04   -0.25794E-03   -0.12626E-03 30520   0.212E-01    0.114E-01
DAV:  13    -0.148278365739E+04   -0.16305E-03   -0.78683E-04 25580   0.133E-01    0.840E-02
DAV:  14    -0.148278364046E+04    0.16933E-04   -0.50974E-04 21600   0.824E-02    0.190E-02
DAV:  15    -0.148278363216E+04    0.82951E-05   -0.23313E-04 17650   0.558E-02    0.159E-02
DAV:  16    -0.148278363822E+04   -0.60551E-05   -0.81439E-05 16210   0.400E-02
   1 F= -.14827836E+04 E0= -.14827296E+04  d E =-.108033E+00

Lu8NbTl3, as DFT relaxed it:
Cmc21; a 10.064, b 18.497, c 6.641, α 90.0, β 90.0, γ 90.0
Lu 8b 0.761 0.655 0.807
Lu 4a 0.000 0.596 0.184
Lu 8b 0.275 0.986 0.973
Lu 4a 0.000 0.768 0.023
Lu 4a 0.000 0.728 0.528
Lu 4a 0.500 0.586 0.198
Nb 4a 0.000 0.565 0.731
Tl 8b 0.744 0.680 0.275
Tl 4a 0.500 0.576 0.725
Lu has 11 to 13 neighbours at 2.97–3.91 Å; Nb has 9 neighbours at 2.97–3.30 Å; Tl has 8 or 10 neighbours at 3.00–3.57 Å.

The relaxation of Lu8NbTl3 on the coarser k-mesh, printed by the script:
step   energy/eV  volume/Å³  force/(eV/Å)  pressure/GPa  cycles
   1  -970.00028    619.402        0.2319        -0.282      18
   2  -969.95667    607.095         0.241         1.056      51
   3  -970.06702    618.109        0.0458        -0.078      29
   4  -970.06898    618.127        0.0116        -0.078      20

VASP's OSZICAR for Lu8NbTl3, on the final 5×4×4 k-mesh:
       N       E                     dE             d eps       ncg     rms          rms(c)
DAV:   1    -0.971951193877E+03   -0.97195E+03   -0.15645E+01 15072   0.135E+01    0.320E+01
DAV:   2    -0.972174241422E+03   -0.22305E+00   -0.19009E+01 18544   0.210E+01    0.193E+01
DAV:   3    -0.970318280242E+03    0.18560E+01   -0.99254E+00 16664   0.911E+00    0.360E+00
DAV:   4    -0.970067523256E+03    0.25076E+00   -0.23383E+00 15616   0.743E+00    0.177E+00
DAV:   5    -0.970067521595E+03    0.16614E-05   -0.54723E-01 18304   0.228E+00    0.834E-01
DAV:   6    -0.970085600784E+03   -0.18079E-01   -0.15426E-01 17200   0.154E+00    0.335E+00
DAV:   7    -0.970087139529E+03   -0.15387E-02   -0.26725E-02 20312   0.868E-01    0.169E+00
DAV:   8    -0.970089055924E+03   -0.19164E-02   -0.98185E-03 18880   0.646E-01    0.124E+00
DAV:   9    -0.970088939489E+03    0.11644E-03   -0.48069E-03 16824   0.365E-01    0.695E-01
DAV:  10    -0.970089847837E+03   -0.90835E-03   -0.22494E-03 18576   0.351E-01    0.297E-01
DAV:  11    -0.970090277812E+03   -0.42997E-03   -0.23467E-03 19104   0.932E-02    0.154E-01
DAV:  12    -0.970090316192E+03   -0.38380E-04   -0.29588E-04 14008   0.474E-02    0.117E-01
DAV:  13    -0.970090376109E+03   -0.59918E-04   -0.28659E-05  9872   0.384E-02    0.443E-02
DAV:  14    -0.970090377864E+03   -0.17553E-05   -0.22290E-05  9272   0.247E-02
   1 F= -.97009038E+03 E0= -.97005320E+03  d E =-.743640E-01

Lu10NbTl3, as DFT relaxed it:
Amm2; a 9.847, b 9.318, c 16.471, α 90.0, β 90.0, γ 90.0
Lu 4c 0.249 0.000 0.000
Lu 4e 0.500 0.310 0.223
Lu 4d 0.000 0.812 0.270
Lu 2a 0.000 0.000 0.462
Lu 2b 0.500 0.500 0.040
Lu 8f 0.222 0.693 0.103
Lu 8f 0.707 0.192 0.399
Lu 4c 0.697 0.000 0.206
Lu 4c 0.209 0.500 0.289
Nb 4e 0.500 0.859 0.066
Tl 2a 0.000 0.500 0.163
Tl 2b 0.500 0.000 0.340
Tl 4d 0.000 0.326 0.437
Tl 2a 0.000 0.000 0.118
Tl 2b 0.500 0.500 0.389
Lu has 11 to 14 neighbours at 2.88–3.88 Å; Nb has 9 neighbours at 2.63–3.37 Å; Tl has 7 to 12 neighbours at 2.88–3.61 Å.

The relaxation of Lu10NbTl3 on the coarser k-mesh, printed by the script:
step    energy/eV  volume/Å³  force/(eV/Å)  pressure/GPa  cycles
   1   -1118.1687    754.337        0.4552        -0.054      17
   2   -1118.0976    739.348        0.4857         1.237      59
   3  -1118.20197    755.741        0.2547        -0.152      28
   4  -1118.23049    755.621        0.0583        -0.093      17
   5  -1118.23177    755.763        0.0775        -0.153      18
   6  -1118.23283    755.588        0.0058        -0.111      21

VASP's OSZICAR for Lu10NbTl3, on the final 4×4×4 k-mesh:
       N       E                     dE             d eps       ncg     rms          rms(c)
DAV:   1    -0.112761482117E+04   -0.11276E+04   -0.45284E+01 18380   0.162E+01    0.315E+01
DAV:   2    -0.113335758507E+04   -0.57428E+01   -0.14986E+02 24372   0.487E+01    0.190E+01
DAV:   3    -0.111685142159E+04    0.16506E+02   -0.36777E+01 20402   0.131E+01    0.455E+00
DAV:   4    -0.111835584410E+04   -0.15044E+01   -0.18638E+01 22324   0.175E+01    0.740E+00
DAV:   5    -0.111823043674E+04    0.12541E+00   -0.22971E+00 20524   0.546E+00    0.507E+00
DAV:   6    -0.111825742912E+04   -0.26992E-01   -0.46427E-01 20860   0.388E+00    0.119E+00
DAV:   7    -0.111826216727E+04   -0.47381E-02   -0.18811E-01 22316   0.174E+00    0.127E+00
DAV:   8    -0.111826585313E+04   -0.36859E-02   -0.59536E-02 24148   0.875E-01    0.355E-01
DAV:   9    -0.111826584066E+04    0.12470E-04   -0.13363E-02 19404   0.936E-01    0.417E-01
DAV:  10    -0.111826597368E+04   -0.13302E-03   -0.95250E-03 24020   0.477E-01    0.913E-02
DAV:  11    -0.111826652509E+04   -0.55141E-03   -0.30230E-03 22660   0.221E-01    0.508E-02
DAV:  12    -0.111826664195E+04   -0.11686E-03   -0.85051E-04 20820   0.983E-02    0.578E-02
DAV:  13    -0.111826672218E+04   -0.80227E-04   -0.92651E-05 13236   0.133E-01    0.233E-02
DAV:  14    -0.111826678492E+04   -0.62735E-04   -0.19436E-04 15060   0.443E-02    0.808E-03
DAV:  15    -0.111826680196E+04   -0.17040E-04   -0.42026E-05 11052   0.400E-02    0.919E-03
DAV:  16    -0.111826682012E+04   -0.18159E-04   -0.16763E-05  9380   0.242E-02    0.440E-03
DAV:  17    -0.111826683655E+04   -0.16434E-04   -0.51592E-06  8740   0.172E-02    0.202E-03
DAV:  18    -0.111826683566E+04    0.88548E-06   -0.50475E-06  8540   0.124E-02
   1 F= -.11182668E+04 E0= -.11182313E+04  d E =-.710901E-01

Lu7NbTl2, as DFT relaxed it:
P1; a 8.275, b 8.297, c 8.517, α 88.1, β 67.2, γ 74.7
Lu 0.263 0.267 0.012
Lu 0.817 0.008 0.389
Lu 0.187 0.958 0.586
Lu 0.514 0.868 0.751
Lu 0.484 0.108 0.262
Lu 0.715 0.150 0.836
Lu 0.298 0.851 0.169
Lu 0.754 0.760 0.009
Lu 0.320 0.519 0.396
Lu 0.663 0.480 0.587
Lu 0.981 0.395 0.764
Lu 0.977 0.612 0.262
Lu 0.230 0.638 0.844
Lu 0.763 0.380 0.173
Nb 0.560 0.746 0.371
Nb 0.534 0.517 0.974
Tl 0.025 0.019 0.981
Tl 0.432 0.233 0.623
Tl 0.053 0.246 0.394
Tl 0.932 0.744 0.618
Lu has 11 or 12 neighbours at 2.88–3.73 Å; Nb has 10 neighbours at 2.88–3.46 Å; Tl has 10 neighbours at 3.03–3.62 Å.

The relaxation of Lu7NbTl2 on the coarser k-mesh, printed by the script:
step   energy/eV  volume/Å³  force/(eV/Å)  pressure/GPa  cycles
   1  -787.32429    519.464        0.1746        -0.394      19
   2  -787.29361    509.141        0.4367         0.078      36
   3  -787.23063    535.935        0.1514          -2.2      51
   4  -787.29137    512.709         0.304         0.765      28
   5   -787.3243    519.464        0.1726         -0.39      20
   6    -787.291    509.141        0.1743         0.888      22
   7  -787.34343    518.207        0.1533        -0.073      22
   8  -787.35045     518.14        0.0687        -0.035      17
   9  -787.35156    518.708        0.0127        -0.184      21
  10  -787.35174    518.295        0.0057        -0.028      22
  11  -787.35178    518.644        0.0043        -0.148      23

VASP's OSZICAR for Lu7NbTl2, on the final 5×4×4 k-mesh:
       N       E                     dE             d eps       ncg     rms          rms(c)
DAV:   1    -0.791226159024E+03   -0.79123E+03   -0.25918E+01 29235   0.449E+01    0.292E+01
DAV:   2    -0.793679279192E+03   -0.24531E+01   -0.56101E+01 34260   0.184E+01    0.134E+01
DAV:   3    -0.786874032639E+03    0.68052E+01   -0.17520E+01 31230   0.189E+01    0.735E+00
DAV:   4    -0.787595256803E+03   -0.72122E+00   -0.65975E+00 35985   0.109E+01    0.610E+00
DAV:   5    -0.787312437552E+03    0.28282E+00   -0.16445E+00 30345   0.496E+00    0.120E+00
DAV:   6    -0.787382417050E+03   -0.69979E-01   -0.45335E-01 34050   0.344E+00    0.109E+00
DAV:   7    -0.787390079940E+03   -0.76629E-02   -0.62475E-02 28530   0.240E+00    0.518E-01
DAV:   8    -0.787393097116E+03   -0.30172E-02   -0.28130E-02 30405   0.118E+00    0.378E-01
DAV:   9    -0.787394247458E+03   -0.11503E-02   -0.89918E-03 30465   0.141E+00    0.149E-01
DAV:  10    -0.787395485813E+03   -0.12384E-02   -0.72971E-03 30120   0.735E-01    0.618E-02
DAV:  11    -0.787395982457E+03   -0.49664E-03   -0.32014E-03 33075   0.408E-01    0.104E-01
DAV:  12    -0.787396146024E+03   -0.16357E-03   -0.16215E-03 30990   0.224E-01    0.644E-02
DAV:  13    -0.787396190337E+03   -0.44313E-04   -0.37695E-04 22620   0.150E-01    0.351E-02
DAV:  14    -0.787396242956E+03   -0.52619E-04   -0.22777E-04 21765   0.108E-01    0.291E-02
DAV:  15    -0.787396262047E+03   -0.19091E-04   -0.14402E-04 22035   0.617E-02    0.211E-02
DAV:  16    -0.787396289023E+03   -0.26977E-04   -0.43941E-05 17325   0.471E-02    0.997E-03
DAV:  17    -0.787396298168E+03   -0.91444E-05   -0.15178E-05 15810   0.255E-02    0.651E-03
DAV:  18    -0.787396299279E+03   -0.11117E-05   -0.76668E-06 15120   0.161E-02
   1 F= -.78739630E+03 E0= -.78735709E+03  d E =-.784200E-01

Lu5Tl3, as DFT relaxed it:
P63/mcm; a 8.753, b 8.753, c 6.409, α 90.0, β 90.0, γ 120.0
Lu 4d 0.333 0.667 0.500
Lu 6g 0.000 0.765 0.250
Tl 6g 0.000 0.401 0.250
Lu has 14 or 15 neighbours at 3.06–3.81 Å; Tl has 9 neighbours at 3.06–3.52 Å.

The relaxation of Lu5Tl3 on the coarser k-mesh, printed by the script:
step   energy/eV  volume/Å³  force/(eV/Å)  pressure/GPa  cycles
   1  -694.94818     424.98        0.2724         0.081      13
   2  -694.91748    416.534        0.2638         1.398      22
   3  -694.99859    425.066        0.0743        -0.119      18
   4  -695.00005    425.305        0.0441        -0.052      15
   5  -695.00172    425.247        0.0072        -0.108      15

VASP's OSZICAR for Lu5Tl3, on the final 5×5×5 k-mesh:
       N       E                     dE             d eps       ncg     rms          rms(c)
DAV:   1    -0.695045884490E+03   -0.69505E+03   -0.67530E+00  7120   0.131E+01    0.233E+00
DAV:   2    -0.694962655220E+03    0.83229E-01   -0.11751E+00  8288   0.715E+00    0.621E-01
DAV:   3    -0.694994485840E+03   -0.31831E-01   -0.21314E-01 10112   0.138E+00    0.688E-01
DAV:   4    -0.694999747677E+03   -0.52618E-02   -0.19889E-02 10872   0.527E-01    0.631E-01
DAV:   5    -0.695012323037E+03   -0.12575E-01   -0.89526E-03  8096   0.437E-01    0.239E-01
DAV:   6    -0.695014818459E+03   -0.24954E-02   -0.37917E-03  7712   0.370E-01    0.128E-01
DAV:   7    -0.695014802141E+03    0.16318E-04   -0.90345E-04  8848   0.130E-01    0.811E-02
DAV:   8    -0.695014684086E+03    0.11805E-03   -0.17334E-04  8760   0.455E-02    0.547E-02
DAV:   9    -0.695014508357E+03    0.17573E-03   -0.91435E-05  7880   0.493E-02    0.372E-03
DAV:  10    -0.695014555743E+03   -0.47385E-04   -0.25012E-05  5752   0.218E-02    0.338E-03
DAV:  11    -0.695014544911E+03    0.10832E-04   -0.33333E-06  3520   0.122E-02    0.146E-03
DAV:  12    -0.695014545629E+03   -0.71812E-06   -0.14425E-06  3384   0.102E-02
   1 F= -.69501455E+03 E0= -.69497905E+03  d E =-.709960E-01

The lowest states of the two searches for Lu10Nb2Tl, in the potential:
group  atoms  Å³/atom  meV/atom
Cm        26    26.46       0.0
Pm        26    26.42       0.4
Cm        26    26.35       2.0
Pmm2      26    26.45       3.2
Pm        26    26.43       4.7
Pm        26    26.40       4.8
P-1       26    26.68       5.0
P-1       26    26.70       6.1
P21       26    26.45       7.2
P21       26    26.73       7.3
Cm        13    26.51       7.5
Cm        52    26.61       9.0

The lowest of them:
Cm; a 72.499, b 3.573, c 5.312, α 90.0, β 90.1, γ 90.0
Lu 2a 0.180 0.500 0.994
Lu 2a 0.303 0.500 0.498
Lu 2a 0.194 0.000 0.494
Lu 2a 0.139 0.000 0.994
Lu 2a 0.234 0.500 0.495
Lu 2a 0.346 0.000 0.502
Lu 2a 0.097 0.500 0.993
Lu 2a 0.433 0.000 0.501
Lu 2a 0.391 0.500 0.501
Lu 2a 0.222 0.000 0.995
Lu 2a 0.110 0.000 0.493
Lu 2a 0.380 0.000 0.001
Lu 2a 0.268 0.500 0.996
Lu 2a 0.068 0.500 0.492
Lu 2a 0.310 0.000 0.999
Lu 2a 0.420 0.500 0.001
Lu 2a 0.030 0.000 0.499
Lu 2a 0.000 0.000 0.998
Lu 2a 0.462 0.000 0.002
Lu 2a 0.152 0.500 0.494
Nb 2a 0.061 0.000 0.991
Nb 2a 0.036 0.500 0.000
Nb 2a 0.494 0.000 0.497
Nb 2a 0.468 0.500 0.503
Tl 2a 0.269 0.000 0.496
Tl 2a 0.345 0.500 0.002
Lu has 12 or 14 neighbours at 3.08–3.75 Å; Nb has 8 or 9 neighbours at 2.58–3.51 Å; Tl has 8 neighbours at 3.08–3.20 Å.

The lowest states of the two searches for Lu11Nb2Tl, in the potential:
group  atoms  Å³/atom  meV/atom
Cm        14    26.72       0.0
Amm2      14    26.56       0.7
Cm        14    26.63       1.7
Pm        28    26.62       3.4
Amm2      14    26.66       3.7
Cmmm      14    26.65       4.6
P1        28    26.91       5.4
Cm        28    26.68       5.6
Cm        56    26.59       5.8
Cm        56    26.64       8.9
Cm        28    26.63       9.0
Cm        56    26.62       9.3

The lowest of them:
Cm; a 12.229, b 3.518, c 17.701, α 90.0, β 100.7, γ 90.0
Lu 2a 0.241 0.000 0.843
Lu 2a 0.481 0.500 0.880
Lu 2a 0.316 0.500 0.695
Lu 2a 0.052 0.500 0.722
Lu 2a 0.392 0.000 0.542
Lu 2a 0.126 0.000 0.572
Lu 2a 0.457 0.500 0.375
Lu 2a 0.197 0.500 0.422
Lu 2a 0.114 0.000 0.121
Lu 2a 0.361 0.500 0.186
Lu 2a 0.385 0.000 0.023
Nb 2a 0.069 0.500 0.259
Nb 2a 0.242 0.000 0.288
Tl 2a 0.165 0.500 0.985
Lu has 11 to 13 neighbours at 3.03–3.71 Å; Nb has 9 neighbours at 2.72–3.29 Å; Tl has 9 neighbours at 3.13–3.61 Å.

The lowest states of the two searches for Lu9Nb3Tl, in the potential:
group  atoms  Å³/atom  meV/atom
P1        26    25.63       0.0
P1        26    25.63       3.1
P1        26    25.38       5.5
Cm        52    25.50       7.9
Cm        13    25.53      11.6
Aem2      26    25.51      11.8
Cm        26    25.68      12.3
Cm        26    25.50      12.5
Cm        13    25.66      14.4
Cm        13    25.42      17.1
Pm        52    25.64      19.7
Pm        26    25.43      19.8

The lowest of them:
P1; a 6.344, b 6.941, c 16.048, α 96.2, β 97.6, γ 105.8
Lu 0.937 0.759 0.108
Lu 0.816 0.025 0.285
Lu 0.334 0.647 0.255
Lu 0.184 0.904 0.423
Lu 0.655 0.778 0.462
Lu 0.026 0.159 0.602
Lu 0.343 0.030 0.769
Lu 0.662 0.397 0.921
Lu 0.204 0.044 0.969
Lu 0.933 0.262 0.108
Lu 0.817 0.526 0.286
Lu 0.332 0.146 0.252
Lu 0.186 0.400 0.422
Lu 0.658 0.277 0.451
Lu 0.054 0.664 0.603
Lu 0.324 0.522 0.768
Lu 0.654 0.894 0.929
Lu 0.198 0.539 0.964
Nb 0.483 0.048 0.594
Nb 0.697 0.844 0.693
Nb 0.929 0.155 0.818
Nb 0.484 0.488 0.593
Nb 0.742 0.367 0.713
Nb 0.934 0.719 0.819
Tl 0.489 0.894 0.109
Tl 0.492 0.406 0.107
Lu has 12 to 14 neighbours at 3.01–3.68 Å; Nb has 8 to 10 neighbours at 2.69–3.46 Å; Tl has 9 neighbours at 3.13–3.41 Å.

The lowest states of the two searches for Lu6Nb2Tl, in the potential:
group  atoms  Å³/atom  meV/atom
Cm        27    25.49       0.0
P-6        9    24.96       0.6
P-6        9    24.96       0.6
P-1       36    25.47       4.1
Pm        27    25.03       5.6
Pm        27    24.94       7.7
Amm2      27    24.95      10.2
Pm        18    24.93      11.2
Pm        18    24.93      11.2
C2/m       9    25.35      12.4
P1        27    25.19      13.0
Pm        27    25.00      13.9

The lowest of them:
Cm; a 29.323, b 3.563, c 13.432, α 90.0, β 101.2, γ 90.0
Lu 2a 0.012 0.000 0.825
Lu 2a 0.058 0.500 0.647
Lu 2a 0.455 0.500 0.565
Lu 2a 0.077 0.500 0.263
Lu 2a 0.412 0.000 0.733
Lu 2a 0.472 0.500 0.200
Lu 2a 0.037 0.000 0.433
Lu 2a 0.355 0.000 0.472
Lu 2a 0.289 0.000 0.227
Lu 2a 0.413 0.500 0.935
Lu 2a 0.250 0.500 0.406
Lu 2a 0.309 0.000 0.857
Lu 2a 0.371 0.000 0.104
Lu 2a 0.188 0.500 0.131
Lu 2a 0.124 0.500 0.881
Lu 2a 0.237 0.000 0.612
Lu 2a 0.085 0.000 0.062
Lu 2a 0.144 0.500 0.509
Nb 2a 0.445 0.000 0.374
Nb 2a 0.380 0.500 0.295
Nb 2a 0.280 0.500 0.031
Nb 2a 0.213 0.000 0.950
Nb 2a 0.150 0.000 0.708
Nb 2a 0.217 0.500 0.793
Tl 2a 0.498 0.000 0.024
Tl 2a 0.325 0.500 0.653
Tl 2a 0.166 0.000 0.313
Lu has 11 to 14 neighbours at 3.07–3.99 Å; Nb has 9 neighbours at 2.68–3.30 Å; Tl has 9 neighbours at 3.09–3.73 Å.

The lowest states of the two searches for Lu9Nb2Tl2, in the potential:
group  atoms  Å³/atom  meV/atom
Cm        13    25.90       0.0
Cm        13    25.90       0.0
Pm        26    25.96       6.0
C2/m      13    25.82       7.7
Cm        13    25.98       8.8
Cm        13    25.97       9.2
Cm        13    25.97       9.2
C2/m      13    26.00      10.7
C2/m      13    26.00      10.7
C2/m      13    25.98      10.9
Cm        13    25.85      12.2
C2/m      13    25.93      12.4

The lowest of them:
Cm; a 18.717, b 3.577, c 13.618, α 90.0, β 132.4, γ 90.0
Lu 2a 0.298 0.000 0.824
Lu 2a 0.680 0.000 0.122
Lu 2a 0.973 0.500 0.796
Lu 2a 0.091 0.000 0.510
Lu 2a 0.048 0.500 0.247
Lu 2a 0.893 0.500 0.305
Lu 2a 0.825 0.000 0.051
Lu 2a 0.940 0.000 0.561
Lu 2a 0.264 0.500 0.577
Nb 2a 0.126 0.500 0.733
Nb 2a 0.143 0.000 0.890
Tl 2a 0.744 0.500 0.366
Tl 2a 0.988 0.000 0.007
Lu has 12 or 13 neighbours at 3.08–3.82 Å; Nb has 9 or 10 neighbours at 2.64–3.50 Å; Tl has 9 neighbours at 3.19–3.49 Å.

The lowest states of the two searches for Lu7NbTl2, in the potential:
group  atoms  Å³/atom  meV/atom
P1        20    25.97       0.0
P1        20    25.97       0.0
P1        20    25.98       5.0
P1        20    25.98       5.0
P-1       20    26.08       5.2
P-1       20    25.94       5.2
P-1       20    25.92       5.2
P-1       20    25.94       5.2
P-1       20    25.92       5.2
Pm        20    25.89       7.8
P-1       40    25.95       9.5
Immm      10    25.80      10.2

The lowest of them:
P1; a 8.284, b 8.290, c 8.540, α 88.1, β 66.9, γ 74.9
Lu 0.259 0.264 0.010
Lu 0.813 0.008 0.390
Lu 0.188 0.964 0.590
Lu 0.514 0.867 0.752
Lu 0.484 0.112 0.258
Lu 0.716 0.150 0.831
Lu 0.293 0.852 0.174
Lu 0.755 0.759 0.007
Lu 0.321 0.521 0.400
Lu 0.668 0.480 0.588
Lu 0.984 0.395 0.761
Lu 0.981 0.612 0.260
Lu 0.231 0.636 0.840
Lu 0.766 0.378 0.173
Nb 0.561 0.748 0.373
Nb 0.530 0.515 0.980
Tl 0.020 0.015 0.985
Tl 0.431 0.233 0.622
Tl 0.051 0.245 0.394
Tl 0.935 0.747 0.614
Lu has 11 or 12 neighbours at 2.91–3.77 Å; Nb has 10 neighbours at 2.91–3.45 Å; Tl has 10 neighbours at 3.04–3.66 Å.

The lowest states of the two searches for Lu8NbTl3, in the potential:
group  atoms  Å³/atom  meV/atom
Cmc21     24    25.81       0.0
Cmc21     24    25.81       0.0
P-1       48    25.77       2.0
C2/c      24    25.56       4.8
C2/c      24    25.56       4.8
P2/c      24    25.56       6.2
P-1       48    25.82       8.6
P-1       24    25.82      10.3
P-1       24    25.82      11.8
P21/m     24    25.57      14.6
P-1       24    25.82      18.2
P21/m     24    25.52      20.4

The lowest of them:
Cmc21; a 10.083, b 18.564, c 6.618, α 90.0, β 90.0, γ 90.0
Lu 8b 0.757 0.655 0.315
Lu 4a 0.000 0.595 0.675
Lu 8b 0.271 0.984 0.467
Lu 4a 0.000 0.769 0.528
Lu 4a 0.000 0.725 0.036
Lu 4a 0.500 0.588 0.688
Nb 4a 0.000 0.566 0.227
Tl 8b 0.745 0.681 0.783
Tl 4a 0.500 0.574 0.216
Lu has 12 or 13 neighbours at 3.01–3.79 Å; Nb has 9 neighbours at 3.01–3.22 Å; Tl has 10 neighbours at 3.01–3.61 Å.

The lowest states of the two searches for Lu10NbTl3, in the potential:
group  atoms  Å³/atom  meV/atom
Amm2      28    26.94       0.0
Amm2      28    26.94       0.0
Cm        14    26.30       0.5
Cm        14    26.22       0.6
Pm        28    26.26      11.5
Ama2      28    26.85      12.1
Ama2      28    26.86      12.1
Pm        56    26.29      14.0
Pm        56    26.29      14.0
Pm        28    26.28      14.2
Cm        14    26.56      14.7
Cm        14    26.56      14.7

The lowest of them:
Amm2; a 9.779, b 9.348, c 16.505, α 90.0, β 90.0, γ 90.0
Lu 4c 0.751 0.000 0.000
Lu 4e 0.500 0.810 0.275
Lu 4d 0.000 0.312 0.230
Lu 2a 0.000 0.500 0.038
Lu 2b 0.500 0.000 0.459
Lu 8f 0.779 0.193 0.397
Lu 8f 0.294 0.692 0.101
Lu 4c 0.304 0.500 0.297
Lu 4c 0.792 0.000 0.209
Nb 4e 0.500 0.354 0.436
Tl 2a 0.000 0.000 0.337
Tl 2b 0.500 0.500 0.163
Tl 4d 0.000 0.826 0.063
Tl 2a 0.000 0.500 0.382
Tl 2b 0.500 0.000 0.111
Lu has 11 to 14 neighbours at 2.89–3.83 Å; Nb has 9 neighbours at 2.74–3.33 Å; Tl has 8 to 12 neighbours at 2.89–3.60 Å.

The lowest states of the two searches for Lu12NbTl5, in the potential:
group  atoms  Å³/atom  meV/atom
P-1       36    25.92       0.0
P-1       36    25.64       2.4
P-1       36    25.64       2.4
P1        36    25.90       4.4
P1        36    25.90       4.4
P1        36    25.89       4.5
P1        36    25.89       4.5
P-1       36    25.67       4.6
P-1       36    25.67       4.6
P-1       36    25.67       5.3
P-1       36    25.89       6.2
P-1       36    25.89       6.2

The lowest of them:
P-1; a 8.295, b 10.682, c 11.976, α 66.1, β 86.4, γ 74.4
Lu 2i 0.614 0.070 0.785
Lu 2i 0.729 0.930 0.544
Lu 2i 0.218 0.221 0.672
Lu 2i 0.138 0.788 0.665
Lu 2i 0.164 0.438 0.824
Lu 2i 0.190 0.565 0.502
Lu 2i 0.836 0.291 0.804
Lu 2i 0.489 0.707 0.521
Lu 2i 0.930 0.068 0.121
Lu 2i 0.530 0.222 0.986
Lu 2i 0.483 0.436 0.173
Lu 2i 0.173 0.290 0.141
Nb 2i 0.477 0.391 0.689
Tl 2i 0.234 0.109 0.955
Tl 2i 0.857 0.611 0.641
Tl 2i 0.083 0.895 0.383
Tl 2i 0.568 0.107 0.283
Tl 2i 0.192 0.609 0.977
Lu has 11 to 13 neighbours at 3.00–3.81 Å; Nb has 10 neighbours at 3.00–3.48 Å; Tl has 9 or 10 neighbours at 3.02–3.59 Å.
